# More states and competing phases in DFT: Ta3Al5Te12N2

DFT here is VASP in r²SCAN+rVV10.

Al2Te5, as DFT relaxed it:
I4/m; a 8.081, b 8.081, c 6.885, α 90.0, β 90.0, γ 90.0
Al 4d 0.500 0.000 0.250
Te 8h 0.181 0.670 0.000
Te 2a 0.000 0.000 0.000
Al has 4 Te at 2.65 Å; Te–Te contacts of 3.04 Å.

The relaxation of Al2Te5 on the coarser k-mesh, printed by the script:
step   energy/eV  volume/Å³  force/(eV/Å)  pressure/GPa  cycles
   1  -142.22591    231.979        0.0883        -0.506      11
   2  -142.24022    227.366        0.0902        -0.203       8
   3  -142.24934    223.089        0.0059         0.059      11
   4   -142.2497    223.995         0.005         0.063       7
   5  -142.24946    224.785        0.0008        -0.006       7

VASP's OSZICAR for Al2Te5, on the final 5×5×4 k-mesh:
       N       E                     dE             d eps       ncg     rms          rms(c)
DAV:   1    -0.142266370969E+03   -0.14227E+03   -0.12663E+00  3200   0.568E+00    0.334E+00
DAV:   2    -0.142251579476E+03    0.14791E-01   -0.11469E-01  3784   0.170E+00    0.243E+00
DAV:   3    -0.142251778175E+03   -0.19870E-03   -0.29974E-02  3672   0.693E-01    0.168E+00
DAV:   4    -0.142252911113E+03   -0.11329E-02   -0.47087E-03  3880   0.273E-01    0.260E-01
DAV:   5    -0.142252803954E+03    0.10716E-03   -0.21396E-04  4048   0.772E-02    0.204E-01
DAV:   6    -0.142252844194E+03   -0.40239E-04   -0.12403E-04  3832   0.397E-02    0.450E-02
DAV:   7    -0.142252843871E+03    0.32281E-06   -0.53944E-06  3176   0.105E-02
   1 F= -.14225284E+03 E0= -.14225284E+03  d E =-.310678E-11

Ta3AlTe6, as DFT relaxed it:
Pnma; a 6.458, b 14.137, c 11.688, α 90.0, β 90.0, γ 90.0
Ta 4c 0.334 0.250 0.166
Ta 4c 0.031 0.250 0.814
Ta 4c 0.315 0.250 0.464
Al 4c 0.428 0.250 0.926
Te 8d 0.206 0.379 0.656
Te 8d 0.150 0.378 0.004
Te 8d 0.152 0.383 0.319
Ta has 6 Te at 2.74–2.98 Å; Al has 4 Te at 2.71–2.73 Å.

The relaxation of Ta3AlTe6 on the coarser k-mesh, printed by the script:
step    energy/eV  volume/Å³  force/(eV/Å)  pressure/GPa  cycles
   1  -1257.54122   1137.531        0.6591        -1.136      16
   2  -1257.61131   1122.338        0.6509        -0.951      12
   3  -1257.84924   1103.287        0.4028        -0.486      12
   4  -1257.93048   1084.497        0.1024         0.167      12
   5  -1257.93706   1091.113        0.0261         0.025      11
   6  -1258.61554   1091.113        0.5432        -0.322      11
   7  -1258.64796   1075.993        0.5643        -0.027      13
   8  -1258.81924   1064.659        0.1701         0.253      13
   9   -1258.8456   1066.451        0.0387        -0.021      13
  10  -1258.84661   1067.002        0.0065         0.013      13

VASP's OSZICAR for Ta3AlTe6, on the final 5×3×3 k-mesh:
       N       E                     dE             d eps       ncg     rms          rms(c)
DAV:   1    -0.125939455752E+04   -0.12594E+04   -0.14651E+01  5280   0.120E+01    0.114E+02
DAV:   2    -0.125917586424E+04    0.21869E+00   -0.48817E+00  6380   0.392E+00    0.699E+01
DAV:   3    -0.126392229256E+04   -0.47464E+01   -0.17050E+01  6960   0.838E+00    0.156E+01
DAV:   4    -0.125844803463E+04    0.54743E+01   -0.11607E+01  7216   0.683E+00    0.373E+00
DAV:   5    -0.125888253681E+04   -0.43450E+00   -0.15534E+00  5736   0.206E+00    0.228E+00
DAV:   6    -0.125890053399E+04   -0.17997E-01   -0.17595E-01  5968   0.668E-01    0.179E+00
DAV:   7    -0.125889704361E+04    0.34904E-02   -0.14457E-02  6464   0.209E-01    0.882E-01
DAV:   8    -0.125889668510E+04    0.35850E-03   -0.46890E-03  6104   0.138E-01    0.829E-01
DAV:   9    -0.125889635955E+04    0.32555E-03   -0.57375E-03  6144   0.157E-01    0.397E-01
DAV:  10    -0.125889624788E+04    0.11168E-03   -0.68732E-04  5824   0.604E-02    0.170E-01
DAV:  11    -0.125889624810E+04   -0.22628E-06   -0.16055E-04  5640   0.226E-02    0.877E-02
DAV:  12    -0.125889624934E+04   -0.12406E-05   -0.19590E-05  3368   0.100E-02
   1 F= -.12588962E+04 E0= -.12588466E+04  d E =-.993565E-01

Ta2AlTe4, as DFT relaxed it:
P21/c; a 6.462, b 8.111, c 14.886, α 90.0, β 107.9, γ 90.0
Ta 4e 0.852 0.536 0.251
Ta 4e 0.647 0.285 0.750
Al 4e 0.250 0.124 0.751
Te 4e 0.620 0.487 0.381
Te 4e 0.880 0.265 0.120
Te 4e 0.564 0.988 0.380
Te 4e 0.937 0.763 0.120
Ta has 6 Te at 2.81–2.98 Å; Al has 4 Te at 2.73 Å.

The relaxation of Ta2AlTe4 on the coarser k-mesh, printed by the script:
step   energy/eV  volume/Å³  force/(eV/Å)  pressure/GPa  cycles
   1  -849.04744    793.117        0.3319        -1.528      36
   2   -849.1376    780.653        0.3302        -1.371      14
   3  -849.22658    767.817        0.2792        -1.088      14
   4  -849.30267    753.652        0.1688        -0.575      14
   5  -849.33234    742.105         0.028         0.056      11
   6  -849.29276    742.105        0.1179         0.039      10
   7  -849.27394    754.831        0.1249         -0.35      15
   8  -849.29703    742.418        0.0117        -0.004      10

VASP's OSZICAR for Ta2AlTe4, on the final 5×4×3 k-mesh:
       N       E                     dE             d eps       ncg     rms          rms(c)
DAV:   1    -0.849404697957E+03   -0.84940E+03   -0.93342E+00  6904   0.115E+01    0.945E+01
DAV:   2    -0.849306337494E+03    0.98360E-01   -0.45415E-01  8356   0.180E+00    0.578E+01
DAV:   3    -0.849326761177E+03   -0.20424E-01   -0.17712E-01  7940   0.117E+00    0.488E+00
DAV:   4    -0.849324407275E+03    0.23539E-02   -0.19918E-02  8172   0.314E-01    0.914E-01
DAV:   5    -0.849324059584E+03    0.34769E-03   -0.37933E-03  8384   0.153E-01    0.702E-01
DAV:   6    -0.849324125044E+03   -0.65461E-04   -0.96066E-04  8864   0.103E-01    0.839E-02
DAV:   7    -0.849324079307E+03    0.45738E-04   -0.38517E-04  8496   0.769E-02    0.796E-02
DAV:   8    -0.849324066602E+03    0.12705E-04   -0.55515E-05  7600   0.282E-02    0.417E-02
DAV:   9    -0.849324075139E+03   -0.85375E-05   -0.13280E-05  4888   0.955E-03    0.164E-02
DAV:  10    -0.849324077375E+03   -0.22364E-05   -0.19580E-06  4208   0.418E-03
   1 F= -.84932408E+03 E0= -.84929702E+03  d E =-.541208E-01

TaTe5, as DFT relaxed it:
Cmcm; a 3.793, b 14.370, c 13.952, α 90.0, β 90.0, γ 90.0
Ta 4c 0.500 0.303 0.250
Te 4c 0.000 0.154 0.250
Te 8f 0.000 0.418 0.350
Te 8f 0.500 0.203 0.067
Ta has 8 Te at 2.85–2.93 Å; Te–Te contacts of 2.79–3.00 Å.

The relaxation of TaTe5 on the coarser k-mesh, printed by the script:
step   energy/eV  volume/Å³  force/(eV/Å)  pressure/GPa  cycles
   1  -355.88784    408.927        0.4057        -1.012      11
   2  -355.94756    400.779        0.4105        -0.776      10
   3  -356.08759    387.809        0.1864        -0.304      11
   4  -356.10312    375.939        0.0856         0.339      11
   5  -356.10678    381.577        0.1055         0.025      13
   6  -356.11062    381.041        0.0333        -0.016      12
   7  -356.11097     380.18        0.0168         0.011      12

VASP's OSZICAR for TaTe5, on the final 9×5×3 k-mesh:
       N       E                     dE             d eps       ncg     rms          rms(c)
DAV:   1    -0.356658041063E+03   -0.35666E+03   -0.55611E+00  6724   0.107E+01    0.425E+01
DAV:   2    -0.356342659487E+03    0.31538E+00   -0.44619E+00  6628   0.723E+00    0.318E+01
DAV:   3    -0.358255778632E+03   -0.19131E+01   -0.90351E+00  6588   0.901E+00    0.866E+00
DAV:   4    -0.355808343387E+03    0.24474E+01   -0.57737E+00  7128   0.835E+00    0.144E+00
DAV:   5    -0.356047946581E+03   -0.23960E+00   -0.97159E-01  5636   0.268E+00    0.163E+00
DAV:   6    -0.356052136948E+03   -0.41904E-02   -0.43358E-02  6804   0.693E-01    0.149E+00
DAV:   7    -0.356052152795E+03   -0.15847E-04   -0.13996E-03  7032   0.132E-01    0.132E+00
DAV:   8    -0.356051544985E+03    0.60781E-03   -0.87205E-04  6620   0.101E-01    0.138E+00
DAV:   9    -0.356048576799E+03    0.29682E-02   -0.13618E-02  5920   0.420E-01    0.106E+00
DAV:  10    -0.356048619691E+03   -0.42891E-04   -0.14686E-03  6484   0.118E-01    0.729E-01
DAV:  11    -0.356048530930E+03    0.88760E-04   -0.43456E-05  6640   0.248E-02    0.700E-01
DAV:  12    -0.356048339593E+03    0.19134E-03   -0.20999E-04  6808   0.515E-02    0.478E-01
DAV:  13    -0.356048296774E+03    0.42819E-04   -0.26559E-04  6712   0.605E-02    0.380E-01
DAV:  14    -0.356048324359E+03   -0.27585E-04   -0.50764E-05  6220   0.280E-02    0.199E-01
DAV:  15    -0.356048321644E+03    0.27149E-05   -0.28514E-05  5660   0.193E-02
   1 F= -.35604832E+03 E0= -.35603350E+03  d E =-.296482E-01

Ta2Te3, as DFT relaxed it:
C2/m; a 14.735, b 3.521, c 12.298, α 90.0, β 123.6, γ 90.0
Ta 4i 0.583 0.000 0.145
Ta 4i 0.273 0.500 0.612
Te 4i 0.069 0.500 0.362
Te 4i 0.810 0.000 0.288
Te 4i 0.897 0.000 0.028
Ta has 5 or 6 Te at 2.78–2.89 Å.

The relaxation of Ta2Te3 on the coarser k-mesh, printed by the script:
step   energy/eV  volume/Å³  force/(eV/Å)  pressure/GPa  cycles
   1   -358.2896    280.244        0.3808        -1.161      11
   2  -358.33575    274.642        0.3632        -0.867      13
   3  -358.38366    268.088        0.2391         -0.35      13
   4  -358.39599    264.274        0.0574         0.163      11
   5  -358.39692    265.391        0.0202         0.048      11
   6  -358.39691    265.387         0.011        -0.008      12
   7  -358.40155    265.387        0.1268        -0.015      10
   8  -358.39112    270.717        0.1246        -0.692      13
   9  -358.40821    265.848        0.0569         0.055      11
  10   -358.4101    265.813        0.0129         0.027      12

VASP's OSZICAR for Ta2Te3, on the final 10×5×4 k-mesh:
       N       E                     dE             d eps       ncg     rms          rms(c)
DAV:   1    -0.359168832381E+03   -0.35917E+03   -0.72971E+00 15621   0.150E+01    0.657E+01
DAV:   2    -0.359129884400E+03    0.38948E-01   -0.15179E+01 16153   0.905E+00    0.425E+01
DAV:   3    -0.363180997420E+03   -0.40511E+01   -0.30312E+01 16870   0.152E+01    0.197E+01
DAV:   4    -0.357962385343E+03    0.52186E+01   -0.23415E+01 17642   0.116E+01    0.288E+00
DAV:   5    -0.358423070213E+03   -0.46068E+00   -0.16029E+00 14057   0.387E+00    0.267E+00
DAV:   6    -0.358425189982E+03   -0.21198E-02   -0.10928E-01 15770   0.101E+00    0.241E+00
DAV:   7    -0.358420890007E+03    0.43000E-02   -0.88409E-03 15023   0.361E-01    0.103E+00
DAV:   8    -0.358418524309E+03    0.23657E-02   -0.55762E-03 15007   0.292E-01    0.854E-01
DAV:   9    -0.358417774013E+03    0.75030E-03   -0.84894E-03 14941   0.337E-01    0.530E-01
DAV:  10    -0.358417718518E+03    0.55496E-04   -0.11422E-03 14581   0.110E-01    0.171E-01
DAV:  11    -0.358417712063E+03    0.64547E-05   -0.59100E-05 16061   0.263E-02    0.188E-01
DAV:  12    -0.358417706387E+03    0.56760E-05   -0.37380E-05 14213   0.232E-02    0.931E-02
DAV:  13    -0.358417704143E+03    0.22443E-05   -0.50189E-05 14136   0.257E-02    0.868E-02
DAV:  14    -0.358417703573E+03    0.56958E-06   -0.86359E-06 11461   0.102E-02
   1 F= -.35841770E+03 E0= -.35841010E+03  d E =-.152114E-01

Al7Te10, as DFT relaxed it:
R32; a 14.512, b 14.512, c 18.020, α 90.0, β 90.0, γ 120.0
Al 18f 0.449 0.860 0.437
Al 18f 0.081 0.742 0.085
Al 6c 0.333 0.667 0.238
Te 18f 0.699 0.898 0.227
Te 18f 0.391 0.858 0.296
Te 9e 0.918 0.252 0.167
Te 9d 0.175 0.175 0.000
Te 6c 0.333 0.667 0.496
Al has 3 or 4 Te at 2.56–2.68 Å.

The relaxation of Al7Te10 on the coarser k-mesh, printed by the script:
step   energy/eV  volume/Å³  force/(eV/Å)  pressure/GPa  cycles
   1  -615.77751   1133.144        0.1066         -0.49      12
   2  -615.83781   1110.631        0.1126        -0.081       9
   3  -615.86624   1097.064        0.0926         0.061      10
   4  -615.87064   1095.464         0.024         0.033       9

VASP's OSZICAR for Al7Te10, on the final 3×3×3 k-mesh:
       N       E                     dE             d eps       ncg     rms          rms(c)
DAV:   1    -0.615948261676E+03   -0.61595E+03   -0.68274E+00  1528   0.697E+00    0.810E+00
DAV:   2    -0.615878221118E+03    0.70041E-01   -0.46832E-01  1552   0.193E+00    0.487E+00
DAV:   3    -0.615871076567E+03    0.71446E-02   -0.22313E-01  1752   0.108E+00    0.239E+00
DAV:   4    -0.615878198499E+03   -0.71219E-02   -0.53423E-02  1776   0.457E-01    0.998E-01
DAV:   5    -0.615874967862E+03    0.32306E-02   -0.42430E-03  1656   0.194E-01    0.829E-01
DAV:   6    -0.615875061428E+03   -0.93566E-04   -0.63516E-03  1672   0.143E-01    0.182E-01
DAV:   7    -0.615874979294E+03    0.82134E-04   -0.57513E-04  1592   0.602E-02    0.158E-01
DAV:   8    -0.615875060826E+03   -0.81532E-04   -0.10731E-04  1760   0.200E-02    0.127E-01
DAV:   9    -0.615874987106E+03    0.73720E-04   -0.70742E-05  1480   0.199E-02    0.675E-02
DAV:  10    -0.615875006822E+03   -0.19716E-04   -0.20757E-05   992   0.866E-03    0.442E-02
DAV:  11    -0.615875019113E+03   -0.12291E-04   -0.34798E-06   864   0.521E-03    0.123E-02
DAV:  12    -0.615875019315E+03   -0.20252E-06   -0.18133E-06   864   0.269E-03
   1 F= -.61587502E+03 E0= -.61587502E+03  d E =-.475550E-15
